# The study of a defect in HSE06 for F1-1: SrLi2ThO4

Its self-consistent runs, the preliminary ones and those for corrections included. Energies and band edges depend on the cutoff and k-points, and different programs and functionals share no zero. A gap that is reported also takes in k-points off these meshes
| Program | Functional | Cutoff (eV) | Cell | Å³/atom | k-points | Energy (eV) | Band edges on its mesh (eV) | Pressure (GPa) | Largest force (eV/Å) |
| --- | --- | --- | --- | --- | --- | --- | --- | --- | --- |
| Our DFT code | r2scan+rvv10 | 500 | Li4Sr2Th2O8 | 12.860 | 26 | −38983.81686 | 8.1706 12.7224 | −0.299 | 0.0231 |
| Our DFT code | r2scan+rvv10 | 500 | Li4Sr2Th2O8 | 12.834 | 26 | −38983.81767 | 8.1947 12.7550 | 0.002 | 0.0059 |
| Our DFT code | r2scan+rvv10 | 500 | Li4Sr2Th2O8 | 12.834 | 101 | −38983.81769 | 8.1948 12.7550 | 0.002 | 0.0059 |
| Our DFT code | r2scan (the frozen core as stored) | 500 | Li4Sr2Th2O8 | 12.834 | 26 | −38996.17974 | 8.2161 12.8372 | 1.145 | 0.0129 |
| Our DFT code | r2scan (the frozen core as stored) | 500 | Li4Sr2Th2O8 | 12.834 | 101 | −38996.17975 | 8.2161 12.8372 | 1.145 | 0.0129 |
| Our DFT code | r2scan (the frozen core as stored) | 500 | Li4Sr2Th2O8 | 12.834 | 101 | −38996.17975 | 8.2161 12.8372 |  |  |
| Our DFT code | hse06 (the frozen core as stored) | 500 | Li4Sr2Th2O8 | 12.834 | 19 | −38947.82337 | 7.4790 13.0755 |  |  |
| Our DFT code | r2scan (the frozen core as stored) | 500 | Li4Sr2Th2O8 | 12.834 | 46 | −38996.17974 | 8.2161 12.8372 | 1.145 | 0.0129 |
| VASP | r2scan | 420 | Li4Sr2Th2O8 | 12.834 | 46 | −283.19900 |  | −0.513 | 0.0325 |
| VASP | r2scan+rvv10 | 420 | Li4Sr2Th2O8 | 12.834 | 46 | −280.81793 |  | −1.492 | 0.0249 |
| Our DFT code | r2scan | 500 | Li4Sr2Th2O8 | 12.834 | 26 | −38996.18116 | 8.2158 12.8355 | 1.139 | 0.0135 |
| Our DFT code | r2scan | 500 | Li4Sr2Th2O8 | 12.834 | 101 | −38996.18118 | 8.2158 12.8355 | 1.139 | 0.0135 |
| Our DFT code | r2scan | 500 | Li4Sr2Th2O8 | 12.834 | 26 | −38996.18116 | 8.2158 12.8355 |  |  |

Its other runs
| Program | Run | Functional | Cutoff or basis | Atoms | k-mesh | Charge | Energy (eV) | Levels round the gap (eV) |
| --- | --- | --- | --- | --- | --- | --- | --- | --- |
| VASP | supercell | pbesol | 300 eV | 96 | one point |  | −690.63238 | 2.951 3.042 7.362 7.382 |
| VASP | supercell | pbesol | 300 eV | 96 | one point | +1 | −700.50651 | 3.099 3.186 7.391 7.490 |
| VASP | supercell | pbesol | 300 eV | 96 | one point | -1 | −686.10746 | 3.190 7.094 7.444 7.513 |
| VASP | supercell | pbesol | 300 eV | 96 | one point | -1 | −686.10907 | 3.186 7.095 7.443 7.514 |
| VASP | supercell | pbesol | 300 eV | 96 | one point | -1 | −686.10607 | 3.186 7.096 7.450 7.508 |
| VASP | supercell | pbesol | 300 eV | 96 | one point | -1 | −686.10561 | 3.188 7.086 7.445 7.512 |
| VASP | supercell | pbesol | 300 eV | 96 | one point | -1 | −686.10375 | 3.187 7.077 7.444 7.517 |
| VASP | supercell | pbesol | 300 eV | 96 | one point | -1 | −686.11949 | 6.795 7.077 7.476 7.519; 3.096 3.190 7.454 7.510 |
| VASP | supercell | pbesol | 300 eV | 96 | one point | -3 | −671.43349 | 7.056 7.259 7.443 7.488 |
| VASP | supercell | pbesol | 300 eV | 96 | one point | -3 | −671.43328 | 7.060 7.244 7.425 7.486 |
| VASP | supercell | pbesol | 300 eV | 96 | one point | -3 | −671.43283 | 7.058 7.264 7.445 7.487 |
| VASP | supercell | pbesol | 300 eV | 96 | one point | -3 | −671.43485 | 7.048 7.257 7.440 7.488 |
| VASP | supercell | pbesol | 300 eV | 96 | one point | -3 | −671.43302 | 7.052 7.246 7.436 7.490 |
| VASP | supercell | pbesol | 300 eV | 96 | one point | -2 | −678.81570 | 6.985 7.184 7.462 7.500; 3.191 7.122 7.475 7.516 |
| VASP | supercell | pbesol | 300 eV | 96 | one point | -2 | −678.81471 | 6.979 7.181 7.459 7.500; 3.188 7.123 7.471 7.513 |
| VASP | supercell | pbesol | 300 eV | 96 | one point |  | −693.32067 | 3.186 6.979 7.443 7.512; 3.098 3.188 7.434 7.510 |
| VASP | supercell | pbesol | 300 eV | 96 | one point |  | −693.37467 | 3.191 6.803 7.430 7.517; 3.103 3.194 7.410 7.494 |
| VASP | supercell | pbesol | 300 eV | 96 | one point |  | −693.37244 | 3.186 6.832 7.434 7.519; 3.099 3.189 7.419 7.495 |
| VASP | supercell | r2scan+rvv10 | 420 eV | 96 | one point |  | −1684.94092 | 2.540 2.635 7.515 7.533 |
| VASP | supercell | r2scan+rvv10 | 420 eV | 96 | one point | +1 | −1705.98800 | 2.691 2.783 7.478 7.617 |
| VASP | supercell | r2scan+rvv10 | 420 eV | 96 | one point | -1 | −1691.71726 | 6.451 6.816 7.639 7.671; 2.694 2.790 7.598 7.669 |
| VASP | supercell | r2scan+rvv10 | 420 eV | 96 | one point | -3 | −1676.71508 | 6.980 7.253 7.580 7.640 |
| VASP | supercell | r2scan+rvv10 | 420 eV | 96 | one point | -2 | −1684.30390 | 6.765 6.971 7.640 7.655; 2.791 7.037 7.640 7.666 |
| VASP | supercell | r2scan+rvv10 | 420 eV | 96 | one point |  | −1698.93123 | 2.782 6.529 7.567 7.661; 2.692 2.787 7.547 7.648 |
| VASP | supercell distorted for a carrier | pbesol | 300 eV | 96 | one point | +1 | −699.94806 | 3.151 3.243 6.422 7.160 |
| VASP | supercell distorted for a carrier | pbesol | 300 eV | 96 | one point | +1 | −699.93841 | 3.151 3.244 6.412 7.150 |
| VASP | supercell distorted for a carrier | pbesol | 300 eV | 96 | one point | +1 | −699.83560 | 3.145 3.265 6.478 7.308 |
| VASP | supercell distorted for a carrier | pbesol | 300 eV | 96 | one point | +1 | −699.81982 | 3.165 3.274 6.228 7.093 |
| VASP | supercell distorted for a carrier | r2scan+rvv10 | 420 eV | 96 | one point | +1 | −1705.27426 | 2.759 2.870 6.274 7.147 |
| VASP | supercell distorted for a carrier | r2scan+rvv10 | 420 eV | 96 | one point | +1 | −1705.39724 | 2.747 2.842 6.463 7.197 |
| VASP | supercell | pbesol | 300 eV | 96 | one point | +1 | −700.50957 | 3.102 3.190 7.381 7.485 |
| VASP | supercell | pbesol | 300 eV | 96 | one point | +1 | −700.50812 | 3.104 3.194 7.386 7.488 |
| VASP | supercell | hse06 | 420 eV | 96 | one point | +1 | −799.74945 | 1.965 2.065 7.835 7.990 |
| VASP | supercell | hse06 | 420 eV | 96 | one point |  | −789.91570 | 1.812 1.915 7.919 7.942 |
| VASP | supercell | hse06 | 420 eV | 96 | one point |  | −792.60378 | 2.062 6.347 7.946 8.027; 1.964 2.066 7.909 8.014 |
| VASP | supercell | hse06 | 420 eV | 96 | one point | -1 | −785.27092 | 6.276 6.690 7.990 8.064; 1.961 2.065 7.953 8.039 |
| VASP | supercell | hse06 | 420 eV | 96 | one point |  | −792.60357 | 2.061 6.346 7.927 8.022; 1.962 2.066 7.898 8.002 |
